# Self-consistent phonons for F1-1: CrGaS3O12

Its self-consistent runs, the preliminary ones and those for corrections included. Energies and band edges depend on the cutoff and k-points, and different programs and functionals share no zero. A gap that is reported also takes in k-points off these meshes
| Program | Functional | Cutoff (eV) | Cell | Å³/atom | k-points | Energy (eV) | Band edges on its mesh (eV) | Pressure (GPa) | Largest force (eV/Å) |
| --- | --- | --- | --- | --- | --- | --- | --- | --- | --- |
| Our DFT code | r2scan+rvv10 (spin) | 500 | Ga2Cr2S6O24 | 12.081 | 6 | −33407.06605 | 4.0889 7.4656 | 0.458 | 0.1988 |
| Our DFT code | r2scan+rvv10 (spin) | 500 | Ga2Cr2S6O24 | 12.091 | 6 | −33407.07170 | 4.0833 7.4558 | −0.010 | 0.0094 |
| Our DFT code | r2scan+rvv10 (spin) | 500 | Ga2Cr2S6O24 | 12.091 | 19 | −33407.07181 | 4.0821 7.4392 | −0.010 | 0.0095 |
| Our DFT code | r2scan+rvv10 (spin) | 500 | Ga2Cr2S6O24 | 12.091 | 16 | −33407.07179 | 4.0829 7.4395 | −0.010 | 0.0095 |
| Our DFT code | r2scan+rvv10 (spin) | 500 | Ga4Cr4S12O48 | 12.220 | 8 | −66809.56411 | 4.1784 7.0421 | −0.516 | 7.0030 |
| Our DFT code | r2scan+rvv10 (spin) | 500 | Ga4Cr4S12O48 | 12.220 | 8 | −66809.67715 | 4.1469 6.9866 | −1.530 | 6.4673 |
| Our DFT code | r2scan+rvv10 (spin) | 500 | Ga4Cr4S12O48 | 12.220 | 8 | −66810.35478 | 4.2856 6.7353 | −0.277 | 6.2521 |
| Our DFT code | r2scan+rvv10 (spin) | 500 | Ga4Cr4S12O48 | 12.220 | 8 | −66809.62701 | 4.4250 6.8673 | −0.380 | 5.9235 |
| Our DFT code | r2scan+rvv10 (spin) | 500 | Ga4Cr4S12O48 | 12.220 | 8 | −66809.34228 | 4.1238 6.8954 | 0.594 | 8.8231 |
| Our DFT code | r2scan+rvv10 (spin) | 500 | Ga4Cr4S12O48 | 12.220 | 8 | −66810.44064 | 4.1023 6.7638 | 0.668 | 5.5358 |
| Our DFT code | r2scan+rvv10 (spin) | 500 | Ga4Cr4S12O48 | 12.220 | 8 | −66810.57039 | 4.1483 6.8026 | 0.301 | 4.7845 |
| Our DFT code | r2scan+rvv10 (spin) | 500 | Ga4Cr4S12O48 | 12.220 | 8 | −66809.79690 | 4.5778 6.8289 | −1.213 | 6.0997 |
| Our DFT code | r2scan+rvv10 (spin) | 500 | Ga4Cr4S12O48 | 12.220 | 8 | −66809.75460 | 4.2401 7.0212 | −0.292 | 6.2873 |
| Our DFT code | r2scan+rvv10 (spin) | 500 | Ga4Cr4S12O48 | 12.220 | 8 | −66809.20492 | 4.2895 6.7265 | −0.619 | 8.4758 |
| Our DFT code | r2scan+rvv10 (spin) | 500 | Ga4Cr4S12O48 | 12.220 | 8 | −66809.67124 | 4.1252 6.6533 | −0.513 | 7.2163 |
| Our DFT code | r2scan+rvv10 (spin) | 500 | Ga4Cr4S12O48 | 12.220 | 8 | −66809.56184 | 4.0891 6.5325 | −0.394 | 6.8835 |
| Our DFT code | r2scan+rvv10 (spin) | 500 | Ga4Cr4S12O48 | 12.220 | 8 | −66809.65772 | 4.4273 6.3989 | −0.286 | 6.7706 |
| Our DFT code | r2scan+rvv10 (spin) | 500 | Ga4Cr4S12O48 | 12.220 | 8 | −66809.36106 | 4.3329 7.0510 | 1.488 | 5.7925 |
